# A search for the first reaction for S1: Cr2Se2O7

Its self-consistent runs, the preliminary ones and those for corrections included. Energies and band edges depend on the cutoff and k-points, and different programs and functionals share no zero
| Program | Functional | Cutoff (eV) | Cell | Å³/atom | k-points | Energy (eV) | Pressure (GPa) | Largest force (eV/Å) |
| --- | --- | --- | --- | --- | --- | --- | --- | --- |
| VASP | r2scan+rvv10 (spin) | 500 | Cr4O6 | 9.773 | 13 | −125.14555 |  | 0.0436 |
| VASP | r2scan+rvv10 (spin) | 600 | Cr4O6 | 9.686 | 10 | −125.20748 | 0.102 | 0.0005 |
| VASP | r2scan+rvv10 | 500 | Cr4O6 | 9.686 | 13 | −117.00098 |  | 1.2994 |
| VASP | r2scan+rvv10 (spin) | 500 | Cr4O6 | 9.686 | 13 | −125.14691 |  | 0.0029 |
| VASP | r2scan+rvv10 (spin) | 500 | Cr4O6 | 9.686 | 13 | −125.13954 |  | 0.4577 |
| VASP | r2scan+rvv10 (spin) | 500 | Cr4O6 | 9.686 | 13 | −125.25606 |  | 0.2017 |
| VASP | r2scan+rvv10 (spin) | 500 | Cr4O6 | 9.686 | 13 | −125.39213 |  | 0.3998 |
| VASP | r2scan+rvv10 (spin) | 500 | Cr8O12 | 9.686 | 16 | −250.62409 |  | 0.5019 |
| VASP | r2scan+rvv10 (spin) | 600 | Cr4O6 | 9.569 | 10 | −125.51719 | 0.011 | 0.0075 |
| VASP | r2scan+rvv10 (spin) | 600 | Cr8O12 | 9.587 | 8 | −250.88161 | 0.012 | 0.0080 |
| VASP | r2scan+rvv10 (spin) | 500 | Cr4Se6O18 | 14.634 | 6 | −293.92446 |  | 0.1885 |
| VASP | r2scan+rvv10 (spin) | 600 | Cr4Se6O18 | 13.552 | 4 | −294.27061 | 0.061 | 0.0071 |
| VASP | r2scan+rvv10 | 500 | Cr4Se6O18 | 13.552 | 6 | −284.11937 |  | 0.8882 |
| VASP | r2scan+rvv10 (spin) | 500 | Cr4Se6O18 | 13.552 | 6 | −294.22178 |  | 0.0222 |
| VASP | r2scan+rvv10 (spin) | 500 | Cr4Se6O18 | 13.552 | 6 | −294.27627 |  | 0.1944 |
| VASP | r2scan+rvv10 (spin) | 500 | Cr4Se6O18 | 13.552 | 6 | −294.22489 |  | 0.0254 |
| VASP | r2scan+rvv10 (spin) | 500 | Cr4Se6O18 | 13.552 | 6 | −294.30361 |  | 0.1927 |
| VASP | r2scan+rvv10 (spin) | 600 | Cr4Se6O18 | 13.552 | 12 | −294.35351 | −0.113 | 0.1761 |
| VASP | r2scan+rvv10 (spin) | 500 | Mg4O8 | 9.434 | 8 | −85.56784 |  | 0.1088 |
| VASP | r2scan+rvv10 | 600 | Mg4O8 | 9.289 | 6 | −85.58660 | 0.085 | 0.0065 |
| VASP | r2scan+rvv10 | 600 | Mg4O8 | 9.289 | 22 | −85.58614 | 0.089 | 0.0067 |
| VASP | r2scan+rvv10 (spin) | 500 | Mg1O1 | 9.263 | 16 | −15.89598 |  | 0.0000 |
| VASP | r2scan+rvv10 | 600 | Mg1O1 | 9.173 | 16 | −15.89379 | 0.041 | 0.0000 |
| VASP | r2scan+rvv10 | 600 | Mg1O1 | 9.173 | 47 | −15.89402 | 0.042 | 0.0000 |
| VASP | r2scan+rvv10 (spin) | 500 | Mg12O12 | 9.341 | 7 | −189.66485 |  | 0.0317 |
| VASP | r2scan+rvv10 | 600 | Mg12O12 | 9.227 | 6 | −189.64492 | 0.024 | 0.0032 |
| VASP | r2scan+rvv10 | 600 | Mg12O12 | 9.227 | 14 | −189.64770 | 0.016 | 0.0028 |
| VASP | r2scan+rvv10 (spin) | 500 | Mg8O8 | 9.372 | 8 | −126.07959 |  | 0.0653 |
| VASP | r2scan+rvv10 | 600 | Mg8O8 | 9.251 | 8 | −126.07333 | 0.035 | 0.0068 |
| VASP | r2scan+rvv10 | 600 | Mg8O8 | 9.251 | 21 | −126.07379 | 0.041 | 0.0067 |
| VASP | r2scan+rvv10 (spin) | 500 | Mg4Se8O20 | 13.386 | 8 | −291.68160 |  | 0.1631 |
| VASP | r2scan+rvv10 | 600 | Mg4Se8O20 | 13.129 | 5 | −291.72971 | −0.026 | 0.0142 |
| VASP | r2scan+rvv10 | 600 | Mg4Se8O20 | 13.129 | 16 | −291.73614 | −0.055 | 0.0164 |
